# The study of a defect for S420: KV12Ag2Au9O36

Its self-consistent runs, the preliminary ones and those for corrections included. Energies and band edges depend on the program, functional, cutoff and k-points. A gap that is reported also takes in k-points off these meshes. Identical rows are listed once. VASP's pressures are less well converged than its energies
| Program | Functional | Cutoff (eV) | Cell | Å³/atom | k-points | Energy (eV) | Band edges on its mesh (eV) | Pressure (GPa) | Largest force (eV/Å) |
| --- | --- | --- | --- | --- | --- | --- | --- | --- | --- |
| Our DFT code | r2scan+rvv10 | 500 | K1Ag2Au9V12O36 | 15.274 | 7 | −190657.41777 | 6.7912 8.1289 | −0.144 | 0.0897 |
| Our DFT code | r2scan+rvv10 | 500 | K1Ag2Au9V12O36 | 15.270 | 7 | −190657.42128 | 6.8058 8.1395 | −0.001 | 0.0053 |
| Our DFT code | r2scan+rvv10 | 500 | K1Ag2Au9V12O36 | 15.270 | 31 | −190657.42114 | 6.8105 8.1435 | −0.001 | 0.0052 |
| Our DFT code | r2scan (the frozen core as stored) | 500 | K1Ag2Au9V12O36 | 15.270 | 7 | −190710.32344 | 6.7979 8.1586 | 1.088 | 0.0673 |
| Our DFT code | r2scan (the frozen core as stored) | 500 | K1Ag2Au9V12O36 | 15.270 | 31 | −190710.32344 | 6.8290 8.1594 | 1.088 | 0.0673 |
| Our DFT code | r2scan (the frozen core as stored) | 500 | K1Ag2Au9V12O36 | 15.270 | 31 | −190710.32344 | 6.8290 8.1594 |  |  |
| Our DFT code | hse06 (the frozen core as stored) | 500 | K1Ag2Au9V12O36 | 15.270 | 4 | −190457.02516 | 6.4667 8.5948 |  |  |
| Our DFT code | r2scan (the frozen core as stored) | 500 | K1Ag2Au9V12O36 | 15.270 | 14 | −190710.32349 | 6.8246 8.1556 | 1.088 | 0.0673 |
| VASP | r2scan | 420 | K1Ag2Au9V12O36 | 15.270 | 14 | −994.64914 |  | 0.872 | 0.8522 |
| VASP | r2scan+rvv10 | 420 | K1Ag2Au9V12O36 | 15.270 | 14 | −979.75624 |  | −0.162 | 0.9087 |
| Our DFT code | r2scan | 500 | K1Ag2Au9V12O36 | 15.270 | 7 | −190710.29248 | 6.7994 8.1616 | 1.126 | 0.0602 |
| Our DFT code | r2scan | 500 | K1Ag2Au9V12O36 | 15.270 | 31 | −190710.29249 | 6.8306 8.1625 | 1.126 | 0.0602 |
| Our DFT code | r2scan | 500 | K1Ag2Au9V12O36 | 15.270 | 7 | −190710.29248 | 6.7994 8.1616 |  |  |
| Our DFT code | r2scan | 500 | K1Ag2Au9V12O36 | 15.270 | 20 | −190710.29243 | 6.8424 8.1587 |  |  |
| VASP | r2scan+rvv10 | 420 | Ag1 | 17.278 | 104 | −21.03347 |  | −1.804 | 0.0000 |
| VASP | r2scan+rvv10 | 420 | Au1 | 17.537 | 104 | −50.38272 |  | −1.647 | 0.0000 |
| VASP | r2scan+rvv10 | 420 | K1 | 76.265 | 35 | −5.71510 |  | −0.081 | 0.0000 |
| VASP | r2scan+rvv10 | 420 | V1 | 13.261 | 145 | −13.81436 |  | −1.153 | 0.0000 |
| Our DFT code | r2scan+rvv10 (spin) | 500 | Au4O6 | 13.332 | 20 | −56037.39884 | 10.7423 12.1685 | −2.607 | 0.1681 |
| Our DFT code | r2scan+rvv10 | 500 | Au4O6 | 12.969 | 16 | −56037.43994 | 11.2647 12.7079 | 0.025 | 0.0159 |
| Our DFT code | r2scan+rvv10 | 500 | Au4O6 | 12.969 | 72 | −56037.44053 | 11.2729 12.6275 | 0.025 | 0.0156 |
| Our DFT code | r2scan+rvv10 (spin) | 500 | V4O10 | 12.552 | 20 | −17356.50133 | 4.1128 6.1113 | −3.920 | 1.0243 |
| Our DFT code | r2scan+rvv10 | 500 | V4O10 | 12.365 | 15 | −17356.56164 | 4.2835 6.3633 | −0.075 | 0.0213 |
| Our DFT code | r2scan+rvv10 | 500 | V4O10 | 12.332 | 15 | −17356.56194 | 4.3287 6.3940 | −0.015 | 0.0023 |
| Our DFT code | r2scan+rvv10 | 500 | V4O10 | 12.332 | 56 | −17356.56189 | 4.3353 6.3940 | −0.015 | 0.0023 |
| Our DFT code | r2scan+rvv10 (spin) | 500 | V6Ag2O16 | 12.396 | 18 | −41806.66698 | 6.8354 7.6046 | −3.180 | 0.8484 |
| Our DFT code | r2scan+rvv10 | 500 | V6Ag2O16 | 12.111 | 18 | −41806.75086 | 7.2612 7.9978 | −0.018 | 0.0147 |
| Our DFT code | r2scan+rvv10 | 500 | V6Ag2O16 | 12.111 | 50 | −41806.75078 | 7.2612 7.9978 | −0.018 | 0.0147 |
| Our DFT code | r2scan+rvv10 (spin) | 420 | V6Ag2O16 | 12.111 | 18 | −41806.65407 | 7.2269 7.9984 | 0.004 | 0.0146 |
| Our DFT code | r2scan+rvv10 | 420 | V6Ag2O16 | 12.111 | 18 | −41806.65408 | 7.2266 7.9985 | 0.004 | 0.0158 |
| Our DFT code | r2scan+rvv10 | 500 | V6Ag2O16 | 12.111 | 46 | −41806.75077 | 7.2612 8.0050 | −0.018 | 0.0147 |
| Our DFT code | r2scan+rvv10 (spin) | 500 | K2V6O16 | 13.277 | 14 | −29692.82665 | 4.2717 6.5436 | −3.306 | 0.9622 |
| Our DFT code | r2scan+rvv10 | 500 | K2V6O16 | 12.788 | 9 | −29692.93907 | 4.7306 7.0713 | −0.015 | 0.0122 |
| Our DFT code | r2scan+rvv10 | 500 | K2V6O16 | 12.788 | 48 | −29692.93908 | 4.7306 7.0492 | −0.014 | 0.0122 |
| Our DFT code | r2scan+rvv10 (spin) | 500 | V4O10 | 12.059 | 12 | −17356.74982 | 4.7366 6.3796 | 0.002 | 0.0072 |
| Our DFT code | r2scan+rvv10 | 500 | V4O10 | 12.059 | 12 | −17356.74971 | 4.7366 6.3796 | 0.002 | 0.0072 |
| Our DFT code | r2scan+rvv10 | 500 | V4O10 | 12.059 | 39 | −17356.74982 | 4.7365 6.3795 | 0.002 | 0.0073 |
| Our DFT code | r2scan+rvv10 (spin) | 500 | V6Ag2O16 | 12.782 | 18 | −41806.51879 | 6.2610 7.1184 | −4.455 | 0.9122 |
| Our DFT code | r2scan+rvv10 | 500 | V6Ag2O16 | 12.113 | 18 | −41806.75085 | 7.2555 7.9935 | −0.022 | 0.0183 |
| Our DFT code | r2scan+rvv10 | 500 | V6Ag2O16 | 12.113 | 50 | −41806.75074 | 7.2556 7.9936 | −0.022 | 0.0183 |
| Our DFT code | r2scan+rvv10 (spin) | 420 | V6Ag2O16 | 12.113 | 18 | −41806.65409 | 7.2212 7.9942 | 0.001 | 0.0225 |
| Our DFT code | r2scan+rvv10 | 420 | V6Ag2O16 | 12.113 | 18 | −41806.65409 | 7.2209 7.9943 | 0.001 | 0.0234 |
| Our DFT code | r2scan+rvv10 | 500 | V6Ag2O16 | 12.113 | 46 | −41806.75073 | 7.2556 8.0008 | −0.022 | 0.0184 |

Its other runs
| Program | Run | Functional | Cutoff or basis | Atoms | k-mesh | Charge | Energy (eV) | Levels round the gap (eV) |
| --- | --- | --- | --- | --- | --- | --- | --- | --- |
| VASP | supercell | pbesol | 300 eV | 120 | one point |  | −883.37227 | 1.863 1.935 3.061 3.074 |
| VASP | supercell | pbesol | 300 eV | 119 | one point | +2 | −880.02741 | 1.847 1.942 2.347 2.419 |
| VASP | supercell | pbesol | 300 eV | 119 | one point | +2 | −879.91134 | 1.853 1.974 2.471 2.657 |
| VASP | supercell | pbesol | 300 eV | 119 | one point | +2 | −880.50495 | 1.855 1.929 2.377 2.532 |
| VASP | supercell | pbesol | 300 eV | 119 | one point |  | −873.70361 | 1.858 1.885 2.988 3.027 |
| VASP | supercell | pbesol | 300 eV | 119 | one point |  | −873.71248 | 1.862 1.888 2.985 3.030 |
| VASP | supercell | pbesol | 300 eV | 119 | one point | -2 | −867.66201 | 2.056 3.054 3.081 3.128 |
| VASP | supercell | pbesol | 300 eV | 119 | one point | -2 | −867.65761 | 2.043 3.056 3.082 3.128 |
| VASP | supercell | pbesol | 300 eV | 119 | one point |  | −875.07842 | 1.933 2.983 3.060 3.104 |
| VASP | supercell | pbesol | 300 eV | 119 | one point | -2 | −868.88588 | 3.078 3.143 3.176 3.224 |
| VASP | supercell | pbesol | 300 eV | 119 | one point | -1 | −872.17696 | 2.645 2.958 3.108 3.187; 1.937 3.087 3.113 3.160 |
| VASP | supercell | pbesol | 300 eV | 119 | one point | -1 | −872.22228 | 2.795 2.898 3.137 3.154; 1.952 3.057 3.073 3.132 |
| VASP | supercell | pbesol | 300 eV | 119 | one point | -1 | −872.37848 | 2.994 3.045 3.096 3.139; 1.860 1.935 3.168 3.185 |
| VASP | supercell | pbesol | 300 eV | 119 | one point | -1 | −871.20949 | 3.050 3.096 3.138 3.167; 1.710 1.849 1.915 3.234 |
| VASP | supercell | pbesol | 300 eV | 119 | one point | +1 | −878.40835 | 1.908 2.273 2.952 3.035; 1.857 1.916 2.916 3.058 |
| VASP | supercell | pbesol | 300 eV | 119 | one point | +1 | −878.41633 | 1.908 2.264 2.957 3.036; 1.858 1.915 2.918 3.058 |
| VASP | supercell | pbesol | 300 eV | 119 | one point | +1 | −878.41469 | 1.909 2.270 2.950 3.033; 1.858 1.916 2.914 3.055 |
| VASP | supercell | r2scan+rvv10 | 420 eV | 120 | one point |  | −1959.75114 | 1.474 1.516 2.864 2.882 |
| VASP | supercell | r2scan+rvv10 | 420 eV | 119 | one point | +2 | −1955.32875 | 1.479 1.558 2.083 2.253 |
| VASP | supercell | r2scan+rvv10 | 420 eV | 119 | one point |  | −1950.43579 | 1.536 2.737 2.860 2.899 |
| VASP | supercell | r2scan+rvv10 | 420 eV | 119 | one point | +1 | −1953.70827 | 1.494 1.557 2.726 2.846; 1.482 1.520 2.720 2.860 |
| VASP | supercell | pbesol | 300 eV | 120 | one point |  | −883.36214 | 1.861 1.943 3.054 3.076 |
